# Phonons of VF4 in DFT: Sr3V5F26

Calculated with VASP (r²SCAN+rVV10) and phonopy.

## The displacements

| Run | Atom | Displacement (Å) | Energy above the undisplaced cell (meV) | Restoring force over displacement (eV/Å²) | Electronic steps |
| --- | --- | --- | --- | --- | --- |
| 1 | F 1 | −0.0200 0.0000 0.0000 | 6.75 | 23.135 | 24 |
| 2 | F 1 | −0.0094 0.0000 0.0177 | 2.71 | 2.628 | 24 |
| 3 | F 1 | 0.0094 0.0177 −0.0000 | 5.23 | 15.556 | 24 |
| 4 | F 33 | −0.0200 0.0000 0.0000 | 3.44 | 6.357 | 25 |
| 5 | F 33 | −0.0094 0.0000 0.0177 | 4.55 | 11.974 | 25 |
| 6 | F 33 | 0.0094 0.0177 −0.0000 | 5.02 | 13.819 | 24 |
| 7 | V 65 | −0.0200 0.0000 0.0000 | 11.25 | 45.381 | 24 |
| 8 | V 65 | −0.0094 0.0000 0.0177 | 6.67 | 22.406 | 24 |
| 9 | V 65 | 0.0094 0.0177 −0.0000 | 6.46 | 21.409 | 25 |
| 10 | F 1 | 0.0200 0.0000 −0.0000 | 6.48 | 21.275 | 24 |
| 11 | F 1 | 0.0094 0.0000 −0.0177 | 2.70 | 2.733 | 25 |
| 12 | F 1 | −0.0094 −0.0177 0.0000 | 5.53 | 16.438 | 25 |
| 13 | F 33 | 0.0200 0.0000 −0.0000 | 3.49 | 6.482 | 24 |
| 14 | F 33 | 0.0094 0.0000 −0.0177 | 4.49 | 11.441 | 25 |
| 15 | F 33 | −0.0094 −0.0177 0.0000 | 4.71 | 13.004 | 25 |
| 16 | V 65 | 0.0200 0.0000 −0.0000 | 11.25 | 45.383 | 24 |
| 17 | V 65 | 0.0094 0.0000 −0.0177 | 6.67 | 22.419 | 24 |
| 18 | V 65 | −0.0094 −0.0177 0.0000 | 6.46 | 21.409 | 24 |

## The run that the report quotes

```
DAV:  18    -0.683595614502E+03    0.14378E-02   -0.18981E-02 25312   0.868E-01    0.356E-01
DAV:  19    -0.683594878270E+03    0.73623E-03   -0.44611E-03 23968   0.612E-01    0.136E-01
DAV:  20    -0.683595457413E+03   -0.57914E-03   -0.28751E-03 23712   0.367E-01    0.199E-01
DAV:  21    -0.683595058160E+03    0.39925E-03   -0.45713E-04 24616   0.227E-01    0.935E-02
DAV:  22    -0.683594915108E+03    0.14305E-03   -0.17680E-04 23624   0.118E-01    0.415E-02
DAV:  23    -0.683594889897E+03    0.25211E-04   -0.94825E-05 24080   0.546E-02    0.180E-02
DAV:  24    -0.683594889819E+03    0.77984E-07   -0.51592E-06  8984   0.212E-02
   1 F= -.68359489E+03 E0= -.68359489E+03  d E =-.193785E-19  mag=    15.9999
```

```
  FREE ENERGIE OF THE ION-ELECTRON SYSTEM (eV)
  ---------------------------------------------------
  free  energy   TOTEN  =      -683.59488982 eV

  energy  without entropy=     -683.59488982  energy(sigma->0) =     -683.59488982
 POSITION                                       TOTAL-FORCE (eV/Angst)
 -----------------------------------------------------------------------------------
     -8.82078      7.98077      5.33215         0.005581      0.011992      0.007754
     -8.82078      3.07526      5.33215        -0.008457      0.005595     -0.005355
     -3.61294      7.98077      5.32053        -0.011258     -0.003784     -0.007607
     -3.61294      3.07526      5.32053        -0.003516      0.000815      0.001977
     -6.32555      7.98077      0.63977         0.014238      0.008384      0.005859
     -6.32555      3.07526      0.63977        -0.006405      0.001301     -0.003094
     -1.11771      7.98077      0.62815        -0.003189      0.004347     -0.001826
     -1.11771      3.07526      0.62815         0.003382      0.008294      0.002856
     -2.62514      5.52802      6.41042         0.002645      0.001367      0.001763
    -13.04084      0.62251      6.43366        -0.024072      0.009785     -0.004206
     -7.83299      5.52802      6.42204        -0.000311      0.004535      0.001489
     -7.83299      0.62251      6.42204         0.338249     -0.134214      0.135594
     -0.12991      5.52802      1.71804         0.000169      0.003488      0.002331
    -10.54560      0.62251      1.74128        -0.000692      0.005254     -0.003319
     -5.33776      5.52802      1.72966         0.001110      0.002779      0.002158
     -5.33776      0.62251      1.72966        -0.001965      0.005783      0.001453
     -3.87276      6.73574      8.75661        -0.000494     -0.006790      0.004017
     -3.87276      1.83024      8.75661        -0.014262     -0.014057     -0.007594
     -9.08061      6.73574      8.76823        -0.005377     -0.001883     -0.003322
     -9.08061      1.83024      8.76823         0.002642      0.001819      0.007772
     -1.37753      6.73574      4.06423         0.006469      0.000693      0.004891
     -1.37753      1.83024      4.06423        -0.005903     -0.005739     -0.001658
     -6.58537      6.73574      4.07585        -0.003265     -0.006222     -0.001016
     -6.58537      1.83024      4.07585         0.011333     -0.001772      0.006016
      0.34729      9.18849      7.65510         0.373835     -0.163175      0.154204
    -10.06840      4.28299      7.67834        -0.001573     -0.001891     -0.002411
     -4.86055      9.18849      7.66672        -0.022330     -0.001419     -0.003515
     -4.86055      4.28299      7.66672         0.001361     -0.005033     -0.002141
      2.84252      9.18849      2.96272        -0.000422     -0.005465      0.002183
     -7.57317      4.28299      2.98596        -0.000133     -0.003659     -0.001734
     -2.36532      9.18849      2.97434         0.000788     -0.005971     -0.002590
     -2.36532      4.28299      2.97434        -0.001078     -0.002906     -0.001567
     -2.05533      8.26190      7.71203         0.054900      0.029201      0.004952
    -12.47102      3.35640      7.73527        -0.001997     -0.008430      0.001553
     -7.26318      8.26190      7.72365        -0.009850     -0.007596      0.000725
     -7.26318      3.35640      7.72365         0.004698      0.002359     -0.002629
      0.43990      8.26190      3.01965        -0.003394     -0.008456      0.005206
     -9.97579      3.35640      3.04289         0.000427     -0.003488     -0.002889
     -4.76794      8.26190      3.03127        -0.000540     -0.003691     -0.004095
     -4.76794      3.35640      3.03127        -0.002640     -0.011314      0.007437
    -11.88583      5.80915      8.72293         0.003476     -0.011335     -0.001305
    -11.88583      0.90365      8.72293        -0.004104     -0.004283      0.002536
     -6.67799      5.80915      8.71131        -0.001791     -0.002024      0.001857
     -6.67799      0.90365      8.71131         0.033145     -0.008284     -0.014823
     -9.39060      5.80915      4.03054        -0.001780      0.000253      0.004860
     -9.39060      0.90365      4.03054        -0.001464     -0.007069     -0.008577
     -4.18275      5.80915      4.01893         0.001217     -0.008533     -0.001726
     -4.18275      0.90365      4.01893        -0.002624     -0.002796      0.009864
     -0.22252      6.45461      6.35350         0.004925      0.013851     -0.002036
    -10.63822      1.54910      6.37674        -0.007118      0.003164      0.001647
     -5.43037      6.45461      6.36512        -0.001774      0.003151      0.002089
     -5.43037      1.54910      6.36512         0.058440      0.043674      0.004066
      2.27271      6.45461      1.66112        -0.002480      0.000103      0.008167
     -8.14298      1.54910      1.68435         0.002132      0.007173     -0.003263
     -2.93514      6.45461      1.67273         0.000665      0.008102     -0.002389
     -2.93514      1.54910      1.67273        -0.000724      0.002423      0.006077
     -0.80771      8.90736      5.36584         0.031862      0.003754     -0.014869
     -0.80771      4.00185      5.36584        -0.002241      0.008322      0.000984
     -6.01556      8.90736      5.37746        -0.004769      0.007518      0.001726
     -6.01556      4.00185      5.37746         0.002957     -0.000862     -0.002106
      1.68752      8.90736      0.67346        -0.003288      0.009022      0.008943
      1.68752      4.00185      0.67346         0.000761      0.001791     -0.002612
     -3.52033      8.90736      0.68508        -0.002158      0.004684     -0.009535
     -3.52033      4.00185      0.68508        -0.002306      0.010707      0.004062
     -6.32677      0.00000      7.04434        -0.908080      0.224713     -0.186923
     -1.13893      4.90550      7.03276        -0.004838     -0.001683      0.003970
    -11.55462      0.00000      7.05600         0.063682     -0.003346      0.001865
     -6.34677      4.90550      7.04438        -0.004772     -0.001826      0.003956
     -3.85154      0.00000      2.35200         0.008975     -0.001068     -0.020774
      1.35631      4.90550      2.34038         0.001151      0.001016     -0.002158
     -9.05939      0.00000      2.36362        -0.002241      0.003832      0.024692
     -3.85154      4.90550      2.35200         0.001110      0.000781     -0.002107
      2.60392      7.35825     -0.00581        -0.003992      0.024796     -0.050482
     -7.81177      2.45275      0.01743         0.018014      0.012539      0.010358
     -2.60392      7.35825      0.00581         0.022515     -0.008685      0.011524
     -2.60392      2.45275      0.00581        -0.008236     -0.031732     -0.029211
      0.10869      7.35825      4.68657        -0.004232     -0.031433     -0.028402
    -10.30700      2.45275      4.70981         0.017801     -0.008461      0.010597
     -5.09916      7.35825      4.69819         0.022272      0.012236      0.011037
     -5.09916      2.45275      4.69819        -0.008795      0.024980     -0.051200
 -----------------------------------------------------------------------------------
    total drift:                               -0.002312      0.001762     -0.000921
```

## Frequencies at the wave vectors that the supercell holds, in THz

(0.500, 0.000, 0.000): 1.88 1.88 3.46 3.46 3.93 3.93 4.67 4.67 4.95 4.95 5.65 5.65 6.87 6.87 8.89 8.89 9.01 9.01 11.09 11.09 11.78 11.78 14.83 14.83 17.70 17.70 20.90 20.90 23.55 23.55

(0.250, 0.500, 0.000): 2.12 2.48 2.74 3.25 3.82 4.20 4.36 4.63 4.89 5.31 5.50 5.78 6.73 7.46 7.99 8.41 8.95 9.02 10.45 10.46 12.69 13.16 14.21 15.18 15.53 17.10 20.93 20.94 23.14 25.46

(0.500, 0.000, 0.500): 2.15 2.15 3.27 3.27 3.51 3.51 4.04 4.04 5.05 5.05 5.83 5.83 6.43 6.43 7.36 7.36 9.12 9.12 10.24 10.24 13.95 13.95 14.51 14.51 16.79 16.79 20.81 20.81 23.47 23.47

(−0.250, 0.500, 0.500): 2.32 2.32 3.28 3.28 3.98 3.98 4.18 4.18 5.38 5.38 5.89 5.89 6.45 6.45 7.58 7.58 9.28 9.28 10.46 10.46 13.30 13.30 14.41 14.41 16.98 16.98 20.88 20.88 24.13 24.13

(0.000, 0.000, 0.500): 2.39 2.39 3.47 3.47 3.78 3.78 4.35 4.35 5.41 5.41 6.41 6.41 6.79 6.79 8.18 8.18 9.18 9.18 11.15 11.15 11.81 11.81 14.87 14.87 17.56 17.56 20.96 20.96 23.62 23.62
